# Excerpts of the DFT runs: TaVAu2O6

Calculated with VASP (r²SCAN+rVV10).

The nominal charges in TaVAu2O6 are Ta +5, V +5, Au +1 and O -2.

VASP, the last line of OSZICAR for every state that had DFT:
polymorph F2, state F2-1, 20 atoms: 1 F= -.43921878E+03 E0= -.43921878E+03  d E =-.955627E-12
    E0 / atoms = -439.21878 / 20 = -21.96094 eV
polymorph F3, state F3-1, 40 atoms: 1 F= -.87837989E+03 E0= -.87837989E+03  d E =-.485225E-25
    E0 / atoms = -878.37989 / 40 = -21.95950 eV
polymorph F1, state F1-1, 20 atoms: 1 F= -.43918242E+03 E0= -.43918242E+03  d E =-.540273E-29
    E0 / atoms = -439.18242 / 20 = -21.95912 eV
polymorph S6, state S6, 40 atoms: 1 F= -.87818726E+03 E0= -.87818726E+03  d E =-.205418E-12
    E0 / atoms = -878.18726 / 40 = -21.95468 eV
polymorph S9, state S9, 20 atoms: 1 F= -.43905289E+03 E0= -.43905289E+03  d E =-.888379E-21
    E0 / atoms = -439.05289 / 20 = -21.95264 eV
polymorph S8, state S8, 40 atoms: 1 F= -.87809944E+03 E0= -.87809944E+03  d E =-.118864E-38
    E0 / atoms = -878.09944 / 40 = -21.95249 eV
polymorph S12, state S12, 40 atoms: 1 F= -.87804296E+03 E0= -.87804296E+03  d E =-.136606E-18
    E0 / atoms = -878.04296 / 40 = -21.95107 eV
polymorph S11, state S11, 40 atoms: 1 F= -.87801025E+03 E0= -.87801025E+03  d E =-.168203E-17
    E0 / atoms = -878.01025 / 40 = -21.95026 eV
polymorph S39, state S37, 40 atoms: 1 F= -.87774428E+03 E0= -.87774428E+03  d E =-.678063E-17
    E0 / atoms = -877.74428 / 40 = -21.94361 eV
polymorph F1, state F1-SQS, 40 atoms: 1 F= -.87535510E+03 E0= -.87535510E+03  d E =-.335848E-12
    E0 / atoms = -875.35510 / 40 = -21.88388 eV

VASP's OSZICAR for state F2-1:
       N       E                     dE             d eps       ncg     rms          rms(c)
DAV:   1    -0.443710791814E+03   -0.44371E+03   -0.14874E+01 13780   0.726E+01    0.537E+01
DAV:   2    -0.443221343032E+03    0.48945E+00   -0.11958E+01 13484   0.782E+01    0.401E+01
DAV:   3    -0.442369602230E+03    0.85174E+00   -0.24026E+01 13412   0.118E+02    0.271E+01
DAV:   4    -0.439349920196E+03    0.30197E+01   -0.24882E+00 14124   0.287E+01    0.369E+00
DAV:   5    -0.439217665980E+03    0.13225E+00   -0.56919E-01 14684   0.104E+01    0.200E+00
DAV:   6    -0.439219101495E+03   -0.14355E-02   -0.79332E-02 15028   0.268E+00    0.646E-01
DAV:   7    -0.439219660462E+03   -0.55897E-03   -0.71217E-03 14676   0.154E+00    0.804E-01
DAV:   8    -0.439218701014E+03    0.95945E-03   -0.51971E-03 14308   0.109E+00    0.233E-01
DAV:   9    -0.439218778988E+03   -0.77974E-04   -0.88017E-04 14900   0.327E-01    0.905E-02
DAV:  10    -0.439218776733E+03    0.22545E-05   -0.12698E-04 13772   0.121E-01    0.516E-02
DAV:  11    -0.439218782658E+03   -0.59247E-05   -0.36424E-05  8668   0.115E-01
   1 F= -.43921878E+03 E0= -.43921878E+03  d E =-.955627E-12

VASP's OUTCAR for state F2-1, positions and forces, with the atoms in the order O O O O O O O O O O O O V V Ta Ta Au Au Au Au:
 POSITION                                       TOTAL-FORCE (eV/Angst)
 -----------------------------------------------------------------------------------
     -6.21454     -1.43224     -2.20579        -0.010410      0.001285     -0.003792
     -5.74541     -0.00000     -5.11627        -0.006896     -0.000000     -0.003623
     -4.44293     -1.44712     -0.01567        -0.000000      0.000000      0.000000
     -4.44293      1.44712     -0.01567        -0.000000     -0.000000      0.000000
     -3.88829      0.00000     -2.40643         0.017240      0.000000     -0.003605
     -3.83354     -2.89425     -2.80076        -0.017240     -0.000000      0.003605
     -1.50730     -1.46201     -3.00140         0.010410     -0.001285      0.003792
     -1.50730     -4.32649     -3.00140         0.010410      0.001285      0.003792
     -6.21454      1.43224     -2.20579        -0.010410     -0.001285     -0.003792
     -5.81214     -2.89425     -4.58347        -0.005823     -0.000000      0.000072
     -1.97642     -2.89425     -0.09092         0.006896      0.000000      0.003623
     -1.90970      0.00000     -0.62371         0.005823      0.000000     -0.000072
     -2.22063     -0.00000     -2.26449         0.019445      0.000000      0.009915
     -5.50121     -2.89425     -2.94269        -0.019445     -0.000000     -0.009915
     -2.36923     -2.89425     -4.33504         0.005646     -0.000000     -0.014011
     -5.35260     -0.00000     -0.87215        -0.005646      0.000000      0.014011
      0.00000     -2.89425     -0.00000        -0.000000      0.000000      0.000000
      0.00000      0.00000     -0.00000        -0.000000      0.000000      0.000000
      0.58201     -4.32612     -2.58792        -0.000000      0.003082      0.000000
      0.58201     -1.46238     -2.58792        -0.000000     -0.003082     -0.000000
 -----------------------------------------------------------------------------------
    total drift:                                0.000000     -0.000000     -0.000000
